# Tests for magnetic moments: LiLaYGe3Se9Cl

The nominal charges in LiLaYGe3Se9Cl are Li +1, La +3, Y +3, Ge +4, Se -2 and Cl -1.

Our DFT code, spin-polarised r²SCAN, polymorph S648, seeded moments: parallel (some lines and columns)
Crystal: 48 atoms, lattice volume = 1469.961 Å³
Starting moments: Σ|m| = 48 μB on 48 of 48 sites
SCF iter   1: F=-218772.572732 eV  dr2=2.25e3  M=17.395 μB ∫|m|=17.667 μB
SCF iter   2: F=-220889.028231 eV  dr2=8.51e1  M=0.000 μB ∫|m|=1.364 μB
SCF iter   9: F=-220926.638571 eV  dr2=1.27e-2  M=0.000 μB ∫|m|=0.037 μB
SCF iter  17: F=-220926.641191 eV  dr2=4.20e-8  M=0.000 μB ∫|m|=0.000 μB
SCF converged after 17 iterations
Magnetization: 0.0000 μB (327.0000 up, 327.0000 down)
Absolute magnetization: 0.0000 μB (∫|ρ↑−ρ↓|, with the PAW one-centre terms)
E sigma→0 (E₀):  -220926.641191 eV

Our DFT code, spin-polarised r²SCAN, polymorph S648, seeded moments: opposed 1 (some lines and columns)
Crystal: 48 atoms, lattice volume = 1469.961 Å³
Starting moments: Σ|m| = 48 μB on 48 of 48 sites
SCF iter   1: F=-218673.377411 eV  dr2=2.36e3  M=6.993 μB ∫|m|=19.225 μB
SCF iter   2: F=-220888.203216 eV  dr2=8.67e1  M=0.000 μB ∫|m|=3.477 μB
SCF iter  11: F=-220926.640864 eV  dr2=6.64e-4  M=0.000 μB ∫|m|=0.033 μB
SCF iter  20: F=-220926.641191 eV  dr2=6.75e-10  M=0.000 μB ∫|m|=0.000 μB
SCF converged after 20 iterations
Magnetization: 0.0000 μB (327.0000 up, 327.0000 down)
Absolute magnetization: 0.0000 μB (∫|ρ↑−ρ↓|, with the PAW one-centre terms)
E sigma→0 (E₀):  -220926.641191 eV

Our DFT code, spin-polarised r²SCAN, polymorph S648, seeded moments: opposed 2 (some lines and columns)
Crystal: 48 atoms, lattice volume = 1469.961 Å³
Starting moments: Σ|m| = 48 μB on 48 of 48 sites
SCF iter   1: F=-218690.386724 eV  dr2=2.34e3  M=4.459 μB ∫|m|=19.086 μB
SCF iter   2: F=-220888.377259 eV  dr2=8.63e1  M=0.000 μB ∫|m|=3.086 μB
SCF iter  11: F=-220926.640883 eV  dr2=6.51e-4  M=0.000 μB ∫|m|=0.029 μB
SCF iter  20: F=-220926.641191 eV  dr2=6.70e-10  M=0.000 μB ∫|m|=0.000 μB
SCF converged after 20 iterations
Magnetization: 0.0000 μB (327.0000 up, 327.0000 down)
Absolute magnetization: 0.0000 μB (∫|ρ↑−ρ↓|, with the PAW one-centre terms)
E sigma→0 (E₀):  -220926.641191 eV

Our DFT code, spin-polarised r²SCAN, polymorph F2 (state F2-1), seeded moments: parallel (some lines and columns)
Crystal: 64 atoms, lattice volume = 1995.090 Å³
Starting moments: Σ|m| = 64 μB on 64 of 64 sites
SCF iter   1: F=-290517.011449 eV  dr2=4.16e3  M=13.870 μB ∫|m|=14.490 μB
SCF iter   2: F=-294507.880629 eV  dr2=1.41e2  M=0.000 μB ∫|m|=1.872 μB
SCF iter   9: F=-294569.644164 eV  dr2=2.33e-2  M=0.000 μB ∫|m|=0.060 μB
SCF iter  17: F=-294569.653379 eV  dr2=4.01e-8  M=0.000 μB ∫|m|=0.000 μB
SCF converged after 17 iterations
Magnetization: 0.0000 μB (436.0000 up, 436.0000 down)
Absolute magnetization: 0.0001 μB (∫|ρ↑−ρ↓|, with the PAW one-centre terms)
E sigma→0 (E₀):  -294569.653379 eV

Our DFT code, spin-polarised r²SCAN, polymorph F2 (state F2-1), seeded moments: opposed 1 (some lines and columns)
Crystal: 64 atoms, lattice volume = 1995.090 Å³
Starting moments: Σ|m| = 64 μB on 64 of 64 sites
SCF iter   1: F=-290618.122498 eV  dr2=4.06e3  M=-8.070 μB ∫|m|=17.493 μB
SCF iter   2: F=-294508.181070 eV  dr2=1.38e2  M=0.000 μB ∫|m|=4.717 μB
SCF iter  11: F=-294569.650835 eV  dr2=2.16e-3  M=0.000 μB ∫|m|=0.116 μB
SCF iter  20: F=-294569.653379 eV  dr2=4.48e-10  M=0.000 μB ∫|m|=0.000 μB
SCF converged after 20 iterations
Magnetization: 0.0000 μB (436.0000 up, 436.0000 down)
Absolute magnetization: 0.0002 μB (∫|ρ↑−ρ↓|, with the PAW one-centre terms)
E sigma→0 (E₀):  -294569.653379 eV

Our DFT code, spin-polarised r²SCAN, polymorph F2 (state F2-1), seeded moments: opposed 2 (some lines and columns)
Crystal: 64 atoms, lattice volume = 1995.090 Å³
Starting moments: Σ|m| = 64 μB on 64 of 64 sites
SCF iter   1: F=-290502.617569 eV  dr2=4.18e3  M=9.064 μB ∫|m|=16.500 μB
SCF iter   2: F=-294507.502082 eV  dr2=1.40e2  M=0.000 μB ∫|m|=4.305 μB
SCF iter  11: F=-294569.650710 eV  dr2=2.39e-3  M=0.000 μB ∫|m|=0.105 μB
SCF iter  20: F=-294569.653379 eV  dr2=7.13e-10  M=0.000 μB ∫|m|=0.000 μB
SCF converged after 20 iterations
Magnetization: 0.0000 μB (436.0000 up, 436.0000 down)
Absolute magnetization: 0.0002 μB (∫|ρ↑−ρ↓|, with the PAW one-centre terms)
E sigma→0 (E₀):  -294569.653379 eV

Our DFT code, spin-polarised r²SCAN, polymorph F3 (state F3-1), seeded moments: parallel (some lines and columns)
Crystal: 64 atoms, lattice volume = 1990.844 Å³
Starting moments: Σ|m| = 64 μB on 64 of 64 sites
SCF iter   1: F=-290367.575093 eV  dr2=4.32e3  M=13.463 μB ∫|m|=14.080 μB
SCF iter   2: F=-294507.770502 eV  dr2=1.42e2  M=0.000 μB ∫|m|=1.860 μB
SCF iter   9: F=-294569.595148 eV  dr2=2.31e-2  M=0.000 μB ∫|m|=0.062 μB
SCF iter  17: F=-294569.604145 eV  dr2=3.62e-8  M=0.000 μB ∫|m|=0.000 μB
SCF converged after 17 iterations
Magnetization: 0.0000 μB (436.0000 up, 436.0000 down)
Absolute magnetization: 0.0001 μB (∫|ρ↑−ρ↓|, with the PAW one-centre terms)
E sigma→0 (E₀):  -294569.604145 eV

Our DFT code, spin-polarised r²SCAN, polymorph F3 (state F3-1), seeded moments: opposed 1 (some lines and columns)
Crystal: 64 atoms, lattice volume = 1990.844 Å³
Starting moments: Σ|m| = 64 μB on 64 of 64 sites
SCF iter   1: F=-290241.809186 eV  dr2=4.45e3  M=-4.715 μB ∫|m|=15.822 μB
SCF iter   2: F=-294506.664528 eV  dr2=1.43e2  M=0.000 μB ∫|m|=4.566 μB
SCF iter  11: F=-294569.601406 eV  dr2=2.49e-3  M=0.000 μB ∫|m|=0.120 μB
SCF iter  20: F=-294569.604145 eV  dr2=6.17e-10  M=0.000 μB ∫|m|=0.000 μB
SCF converged after 20 iterations
Magnetization: 0.0000 μB (436.0000 up, 436.0000 down)
Absolute magnetization: 0.0002 μB (∫|ρ↑−ρ↓|, with the PAW one-centre terms)
E sigma→0 (E₀):  -294569.604145 eV

Our DFT code, spin-polarised r²SCAN, polymorph F3 (state F3-1), seeded moments: opposed 2 (some lines and columns)
Crystal: 64 atoms, lattice volume = 1990.844 Å³
Starting moments: Σ|m| = 64 μB on 64 of 64 sites
SCF iter   1: F=-290219.498824 eV  dr2=4.47e3  M=8.522 μB ∫|m|=15.224 μB
SCF iter   2: F=-294506.474853 eV  dr2=1.44e2  M=0.000 μB ∫|m|=4.244 μB
SCF iter  11: F=-294569.601426 eV  dr2=2.52e-3  M=0.000 μB ∫|m|=0.110 μB
SCF iter  20: F=-294569.604145 eV  dr2=5.67e-10  M=0.000 μB ∫|m|=0.000 μB
SCF converged after 20 iterations
Magnetization: 0.0000 μB (436.0000 up, 436.0000 down)
Absolute magnetization: 0.0002 μB (∫|ρ↑−ρ↓|, with the PAW one-centre terms)
E sigma→0 (E₀):  -294569.604145 eV

Our DFT code, spin-polarised r²SCAN, polymorph S14, seeded moments: parallel (some lines and columns)
Crystal: 64 atoms, lattice volume = 1992.434 Å³
Starting moments: Σ|m| = 64 μB on 64 of 64 sites
SCF iter   1: F=-292102.535668 eV  dr2=2.58e3  M=22.256 μB ∫|m|=22.780 μB
SCF iter   2: F=-294520.626781 eV  dr2=1.05e2  M=0.000 μB ∫|m|=1.876 μB
SCF iter   9: F=-294569.606014 eV  dr2=7.47e-3  M=0.000 μB ∫|m|=0.055 μB
SCF iter  17: F=-294569.608585 eV  dr2=1.20e-8  M=0.000 μB ∫|m|=0.000 μB
SCF converged after 17 iterations
Magnetization: 0.0000 μB (436.0000 up, 436.0000 down)
Absolute magnetization: 0.0001 μB (∫|ρ↑−ρ↓|, with the PAW one-centre terms)
E sigma→0 (E₀):  -294569.608585 eV

Our DFT code, spin-polarised r²SCAN, polymorph S14, seeded moments: opposed 1 (some lines and columns)
Crystal: 64 atoms, lattice volume = 1992.434 Å³
Starting moments: Σ|m| = 64 μB on 64 of 64 sites
SCF iter   1: F=-292149.717716 eV  dr2=2.53e3  M=-8.156 μB ∫|m|=24.686 μB
SCF iter   2: F=-294520.545401 eV  dr2=1.04e2  M=0.000 μB ∫|m|=4.556 μB
SCF iter  10: F=-294569.606106 eV  dr2=2.77e-3  M=0.000 μB ∫|m|=0.241 μB
SCF iter  19: F=-294569.608585 eV  dr2=4.86e-10  M=0.000 μB ∫|m|=0.000 μB
SCF converged after 19 iterations
Magnetization: 0.0000 μB (436.0000 up, 436.0000 down)
Absolute magnetization: 0.0002 μB (∫|ρ↑−ρ↓|, with the PAW one-centre terms)
E sigma→0 (E₀):  -294569.608585 eV

Our DFT code, spin-polarised r²SCAN, polymorph S14, seeded moments: opposed 2 (some lines and columns)
Crystal: 64 atoms, lattice volume = 1992.434 Å³
Starting moments: Σ|m| = 64 μB on 64 of 64 sites
SCF iter   1: F=-292185.342254 eV  dr2=2.49e3  M=-7.926 μB ∫|m|=24.130 μB
SCF iter   2: F=-294520.887948 eV  dr2=1.03e2  M=0.000 μB ∫|m|=4.261 μB
SCF iter  10: F=-294569.606187 eV  dr2=2.69e-3  M=0.000 μB ∫|m|=0.222 μB
SCF iter  19: F=-294569.608585 eV  dr2=4.76e-10  M=0.000 μB ∫|m|=0.000 μB
SCF converged after 19 iterations
Magnetization: 0.0000 μB (436.0000 up, 436.0000 down)
Absolute magnetization: 0.0002 μB (∫|ρ↑−ρ↓|, with the PAW one-centre terms)
E sigma→0 (E₀):  -294569.608585 eV

Our DFT code, spin-polarised r²SCAN, polymorph S19, seeded moments: parallel (some lines and columns)
Crystal: 64 atoms, lattice volume = 2001.904 Å³
Starting moments: Σ|m| = 64 μB on 64 of 64 sites
SCF iter   1: F=-291788.125963 eV  dr2=2.88e3  M=16.802 μB ∫|m|=17.313 μB
SCF iter   2: F=-294516.602080 eV  dr2=1.17e2  M=0.000 μB ∫|m|=1.887 μB
SCF iter   9: F=-294569.605837 eV  dr2=1.15e-2  M=0.000 μB ∫|m|=0.059 μB
SCF iter  17: F=-294569.609617 eV  dr2=1.85e-8  M=0.000 μB ∫|m|=0.000 μB
SCF converged after 17 iterations
Magnetization: 0.0000 μB (436.0000 up, 436.0000 down)
Absolute magnetization: 0.0001 μB (∫|ρ↑−ρ↓|, with the PAW one-centre terms)
E sigma→0 (E₀):  -294569.609617 eV

Our DFT code, spin-polarised r²SCAN, polymorph S19, seeded moments: opposed 1 (some lines and columns)
Crystal: 64 atoms, lattice volume = 2001.904 Å³
Starting moments: Σ|m| = 64 μB on 64 of 64 sites
SCF iter   1: F=-291730.787878 eV  dr2=2.94e3  M=-8.310 μB ∫|m|=19.060 μB
SCF iter   2: F=-294515.922344 eV  dr2=1.18e2  M=0.000 μB ∫|m|=4.782 μB
SCF iter  11: F=-294569.608083 eV  dr2=7.64e-4  M=0.000 μB ∫|m|=0.111 μB
SCF iter  20: F=-294569.609617 eV  dr2=1.86e-10  M=0.000 μB ∫|m|=0.000 μB
SCF converged after 20 iterations
Magnetization: 0.0000 μB (436.0000 up, 436.0000 down)
Absolute magnetization: 0.0001 μB (∫|ρ↑−ρ↓|, with the PAW one-centre terms)
E sigma→0 (E₀):  -294569.609617 eV

Our DFT code, spin-polarised r²SCAN, polymorph S19, seeded moments: opposed 2 (some lines and columns)
Crystal: 64 atoms, lattice volume = 2001.904 Å³
Starting moments: Σ|m| = 64 μB on 64 of 64 sites
SCF iter   1: F=-291938.144162 eV  dr2=2.73e3  M=-8.926 μB ∫|m|=19.571 μB
SCF iter   2: F=-294517.494485 eV  dr2=1.13e2  M=0.000 μB ∫|m|=4.559 μB
SCF iter  11: F=-294569.608149 eV  dr2=6.53e-4  M=0.000 μB ∫|m|=0.098 μB
SCF iter  20: F=-294569.609617 eV  dr2=1.59e-10  M=0.000 μB ∫|m|=0.000 μB
SCF converged after 20 iterations
Magnetization: 0.0000 μB (436.0000 up, 436.0000 down)
Absolute magnetization: 0.0001 μB (∫|ρ↑−ρ↓|, with the PAW one-centre terms)
E sigma→0 (E₀):  -294569.609617 eV

Our DFT code, spin-polarised r²SCAN, polymorph S23, seeded moments: parallel (some lines and columns)
Crystal: 64 atoms, lattice volume = 1987.131 Å³
Starting moments: Σ|m| = 64 μB on 64 of 64 sites
SCF iter   1: F=-292147.831548 eV  dr2=2.53e3  M=23.178 μB ∫|m|=23.690 μB
SCF iter   2: F=-294520.740867 eV  dr2=1.04e2  M=0.000 μB ∫|m|=1.875 μB
SCF iter   9: F=-294569.520999 eV  dr2=7.25e-3  M=0.000 μB ∫|m|=0.055 μB
SCF iter  17: F=-294569.523486 eV  dr2=1.21e-8  M=0.000 μB ∫|m|=0.000 μB
SCF converged after 17 iterations
Magnetization: 0.0000 μB (436.0000 up, 436.0000 down)
Absolute magnetization: 0.0001 μB (∫|ρ↑−ρ↓|, with the PAW one-centre terms)
E sigma→0 (E₀):  -294569.523486 eV

Our DFT code, spin-polarised r²SCAN, polymorph S23, seeded moments: opposed 1 (some lines and columns)
Crystal: 64 atoms, lattice volume = 1987.131 Å³
Starting moments: Σ|m| = 64 μB on 64 of 64 sites
SCF iter   1: F=-292204.480251 eV  dr2=2.47e3  M=-7.688 μB ∫|m|=26.096 μB
SCF iter   2: F=-294520.704075 eV  dr2=1.03e2  M=0.000 μB ∫|m|=4.581 μB
SCF iter  10: F=-294569.521034 eV  dr2=2.70e-3  M=0.000 μB ∫|m|=0.239 μB
SCF iter  19: F=-294569.523486 eV  dr2=4.85e-10  M=0.000 μB ∫|m|=0.000 μB
SCF converged after 19 iterations
Magnetization: 0.0000 μB (436.0000 up, 436.0000 down)
Absolute magnetization: 0.0002 μB (∫|ρ↑−ρ↓|, with the PAW one-centre terms)
E sigma→0 (E₀):  -294569.523486 eV

Our DFT code, spin-polarised r²SCAN, polymorph S23, seeded moments: opposed 2 (some lines and columns)
Crystal: 64 atoms, lattice volume = 1987.131 Å³
Starting moments: Σ|m| = 64 μB on 64 of 64 sites
SCF iter   1: F=-292249.067108 eV  dr2=2.43e3  M=-6.190 μB ∫|m|=25.537 μB
SCF iter   2: F=-294521.082025 eV  dr2=1.02e2  M=0.000 μB ∫|m|=4.458 μB
SCF iter  10: F=-294569.520999 eV  dr2=2.58e-3  M=0.000 μB ∫|m|=0.244 μB
SCF iter  19: F=-294569.523486 eV  dr2=4.29e-10  M=0.000 μB ∫|m|=0.000 μB
SCF converged after 19 iterations
Magnetization: 0.0000 μB (436.0000 up, 436.0000 down)
Absolute magnetization: 0.0002 μB (∫|ρ↑−ρ↓|, with the PAW one-centre terms)
E sigma→0 (E₀):  -294569.523486 eV

Our DFT code, spin-polarised r²SCAN, polymorph S33, seeded moments: parallel (some lines and columns)
Crystal: 64 atoms, lattice volume = 2000.051 Å³
Starting moments: Σ|m| = 64 μB on 64 of 64 sites
SCF iter   1: F=-290705.103765 eV  dr2=3.98e3  M=14.360 μB ∫|m|=15.026 μB
SCF iter   2: F=-294509.618911 eV  dr2=1.37e2  M=0.000 μB ∫|m|=1.851 μB
SCF iter   9: F=-294569.521099 eV  dr2=1.88e-2  M=0.000 μB ∫|m|=0.060 μB
SCF iter  17: F=-294569.527367 eV  dr2=2.76e-8  M=0.000 μB ∫|m|=0.000 μB
SCF converged after 17 iterations
Magnetization: 0.0000 μB (436.0000 up, 436.0000 down)
Absolute magnetization: 0.0001 μB (∫|ρ↑−ρ↓|, with the PAW one-centre terms)
E sigma→0 (E₀):  -294569.527367 eV

Our DFT code, spin-polarised r²SCAN, polymorph S33, seeded moments: opposed 1 (some lines and columns)
Crystal: 64 atoms, lattice volume = 2000.051 Å³
Starting moments: Σ|m| = 64 μB on 64 of 64 sites
SCF iter   1: F=-290655.819150 eV  dr2=4.03e3  M=-2.093 μB ∫|m|=18.826 μB
SCF iter   2: F=-294508.816615 eV  dr2=1.38e2  M=0.000 μB ∫|m|=4.683 μB
SCF iter  11: F=-294569.525750 eV  dr2=2.22e-3  M=0.000 μB ∫|m|=0.125 μB
SCF iter  20: F=-294569.527367 eV  dr2=4.15e-10  M=0.000 μB ∫|m|=0.000 μB
SCF converged after 20 iterations
Magnetization: 0.0000 μB (436.0000 up, 436.0000 down)
Absolute magnetization: 0.0002 μB (∫|ρ↑−ρ↓|, with the PAW one-centre terms)
E sigma→0 (E₀):  -294569.527367 eV

Our DFT code, spin-polarised r²SCAN, polymorph S33, seeded moments: opposed 2 (some lines and columns)
Crystal: 64 atoms, lattice volume = 2000.051 Å³
Starting moments: Σ|m| = 64 μB on 64 of 64 sites
SCF iter   1: F=-290642.709428 eV  dr2=4.04e3  M=-7.395 μB ∫|m|=18.265 μB
SCF iter   2: F=-294508.796611 eV  dr2=1.38e2  M=0.000 μB ∫|m|=4.138 μB
SCF iter  11: F=-294569.525797 eV  dr2=2.23e-3  M=0.000 μB ∫|m|=0.106 μB
SCF iter  20: F=-294569.527367 eV  dr2=4.69e-10  M=0.000 μB ∫|m|=0.000 μB
SCF converged after 20 iterations
Magnetization: 0.0000 μB (436.0000 up, 436.0000 down)
Absolute magnetization: 0.0002 μB (∫|ρ↑−ρ↓|, with the PAW one-centre terms)
E sigma→0 (E₀):  -294569.527367 eV

Our DFT code, spin-polarised r²SCAN, polymorph S38 (state S49), seeded moments: parallel (some lines and columns)
Crystal: 64 atoms, lattice volume = 1987.431 Å³
Starting moments: Σ|m| = 64 μB on 64 of 64 sites
SCF iter   1: F=-291329.212824 eV  dr2=3.34e3  M=15.241 μB ∫|m|=15.702 μB
SCF iter   2: F=-294512.115842 eV  dr2=1.27e2  M=0.000 μB ∫|m|=1.896 μB
SCF iter   9: F=-294569.484891 eV  dr2=1.37e-2  M=0.000 μB ∫|m|=0.058 μB
SCF iter  17: F=-294569.489632 eV  dr2=2.69e-8  M=0.000 μB ∫|m|=0.000 μB
SCF converged after 17 iterations
Magnetization: 0.0000 μB (436.0000 up, 436.0000 down)
Absolute magnetization: 0.0001 μB (∫|ρ↑−ρ↓|, with the PAW one-centre terms)
E sigma→0 (E₀):  -294569.489632 eV

Our DFT code, spin-polarised r²SCAN, polymorph S38 (state S49), seeded moments: opposed 1 (some lines and columns)
Crystal: 64 atoms, lattice volume = 1987.431 Å³
Starting moments: Σ|m| = 64 μB on 64 of 64 sites
SCF iter   1: F=-291365.164985 eV  dr2=3.30e3  M=2.227 μB ∫|m|=17.451 μB
SCF iter   2: F=-294512.813441 eV  dr2=1.25e2  M=0.000 μB ∫|m|=4.866 μB
SCF iter  11: F=-294569.487459 eV  dr2=1.67e-3  M=0.000 μB ∫|m|=0.106 μB
SCF iter  20: F=-294569.489632 eV  dr2=3.00e-10  M=0.000 μB ∫|m|=0.000 μB
SCF converged after 20 iterations
Magnetization: 0.0000 μB (436.0000 up, 436.0000 down)
Absolute magnetization: 0.0001 μB (∫|ρ↑−ρ↓|, with the PAW one-centre terms)
E sigma→0 (E₀):  -294569.489632 eV

Our DFT code, spin-polarised r²SCAN, polymorph S38 (state S49), seeded moments: opposed 2 (some lines and columns)
Crystal: 64 atoms, lattice volume = 1987.431 Å³
Starting moments: Σ|m| = 64 μB on 64 of 64 sites
SCF iter   1: F=-291308.062598 eV  dr2=3.36e3  M=1.614 μB ∫|m|=16.797 μB
SCF iter   2: F=-294512.132890 eV  dr2=1.27e2  M=0.000 μB ∫|m|=4.275 μB
SCF iter  11: F=-294569.487436 eV  dr2=1.75e-3  M=0.000 μB ∫|m|=0.094 μB
SCF iter  20: F=-294569.489632 eV  dr2=3.32e-10  M=0.000 μB ∫|m|=0.000 μB
SCF converged after 20 iterations
Magnetization: 0.0000 μB (436.0000 up, 436.0000 down)
Absolute magnetization: 0.0001 μB (∫|ρ↑−ρ↓|, with the PAW one-centre terms)
E sigma→0 (E₀):  -294569.489632 eV

Our DFT code, spin-polarised r²SCAN, polymorph S779, seeded moments: parallel (some lines and columns)
Crystal: 48 atoms, lattice volume = 1463.483 Å³
Starting moments: Σ|m| = 48 μB on 48 of 48 sites
SCF iter   1: F=-218779.737686 eV  dr2=2.25e3  M=18.129 μB ∫|m|=18.394 μB
SCF iter   2: F=-220891.036206 eV  dr2=8.16e1  M=0.000 μB ∫|m|=1.334 μB
SCF iter   9: F=-220926.108586 eV  dr2=1.38e-2  M=0.000 μB ∫|m|=0.035 μB
SCF iter  17: F=-220926.111804 eV  dr2=3.87e-8  M=0.000 μB ∫|m|=0.000 μB
SCF converged after 17 iterations
Magnetization: 0.0000 μB (327.0000 up, 327.0000 down)
Absolute magnetization: 0.0000 μB (∫|ρ↑−ρ↓|, with the PAW one-centre terms)
E sigma→0 (E₀):  -220926.111804 eV

Our DFT code, spin-polarised r²SCAN, polymorph S779, seeded moments: opposed 1 (some lines and columns)
Crystal: 48 atoms, lattice volume = 1463.483 Å³
Starting moments: Σ|m| = 48 μB on 48 of 48 sites
SCF iter   1: F=-218669.025273 eV  dr2=2.36e3  M=-4.096 μB ∫|m|=20.106 μB
SCF iter   2: F=-220890.015045 eV  dr2=8.36e1  M=0.000 μB ∫|m|=3.539 μB
SCF iter  11: F=-220926.110977 eV  dr2=8.18e-4  M=0.000 μB ∫|m|=0.038 μB
SCF iter  20: F=-220926.111804 eV  dr2=6.34e-10  M=0.000 μB ∫|m|=0.000 μB
SCF converged after 20 iterations
Magnetization: 0.0000 μB (327.0000 up, 327.0000 down)
Absolute magnetization: 0.0000 μB (∫|ρ↑−ρ↓|, with the PAW one-centre terms)
E sigma→0 (E₀):  -220926.111804 eV

Our DFT code, spin-polarised r²SCAN, polymorph S779, seeded moments: opposed 2 (some lines and columns)
Crystal: 48 atoms, lattice volume = 1463.483 Å³
Starting moments: Σ|m| = 48 μB on 48 of 48 sites
SCF iter   1: F=-218791.208914 eV  dr2=2.24e3  M=14.521 μB ∫|m|=20.012 μB
SCF iter   2: F=-220891.055509 eV  dr2=8.09e1  M=0.000 μB ∫|m|=3.215 μB
SCF iter  11: F=-220926.111122 eV  dr2=6.05e-4  M=0.000 μB ∫|m|=0.038 μB
SCF iter  20: F=-220926.111804 eV  dr2=5.21e-10  M=0.000 μB ∫|m|=0.000 μB
SCF converged after 20 iterations
Magnetization: 0.0000 μB (327.0000 up, 327.0000 down)
Absolute magnetization: 0.0000 μB (∫|ρ↑−ρ↓|, with the PAW one-centre terms)
E sigma→0 (E₀):  -220926.111804 eV

Our DFT code, spin-polarised r²SCAN, polymorph S790, seeded moments: parallel (some lines and columns)
Crystal: 48 atoms, lattice volume = 1471.267 Å³
Starting moments: Σ|m| = 48 μB on 48 of 48 sites
SCF iter   1: F=-218574.046219 eV  dr2=2.46e3  M=17.797 μB ∫|m|=18.058 μB
SCF iter   2: F=-220887.963106 eV  dr2=8.88e1  M=0.000 μB ∫|m|=1.333 μB
SCF iter   9: F=-220926.620706 eV  dr2=1.43e-2  M=0.000 μB ∫|m|=0.034 μB
SCF iter  17: F=-220926.624380 eV  dr2=4.39e-8  M=0.000 μB ∫|m|=0.000 μB
SCF converged after 17 iterations
Magnetization: 0.0000 μB (327.0000 up, 327.0000 down)
Absolute magnetization: 0.0000 μB (∫|ρ↑−ρ↓|, with the PAW one-centre terms)
E sigma→0 (E₀):  -220926.624380 eV

Our DFT code, spin-polarised r²SCAN, polymorph S790, seeded moments: opposed 1 (some lines and columns)
Crystal: 48 atoms, lattice volume = 1471.267 Å³
Starting moments: Σ|m| = 48 μB on 48 of 48 sites
SCF iter   1: F=-218517.792765 eV  dr2=2.51e3  M=-15.163 μB ∫|m|=19.674 μB
SCF iter   2: F=-220887.248565 eV  dr2=8.99e1  M=0.000 μB ∫|m|=3.511 μB
SCF iter  11: F=-220926.623256 eV  dr2=8.71e-4  M=0.000 μB ∫|m|=0.041 μB
SCF iter  20: F=-220926.624380 eV  dr2=7.15e-10  M=0.000 μB ∫|m|=0.000 μB
SCF converged after 20 iterations
Magnetization: 0.0000 μB (327.0000 up, 327.0000 down)
Absolute magnetization: 0.0000 μB (∫|ρ↑−ρ↓|, with the PAW one-centre terms)
E sigma→0 (E₀):  -220926.624380 eV

Our DFT code, spin-polarised r²SCAN, polymorph S790, seeded moments: opposed 2 (some lines and columns)
Crystal: 48 atoms, lattice volume = 1471.267 Å³
Starting moments: Σ|m| = 48 μB on 48 of 48 sites
SCF iter   1: F=-218550.561133 eV  dr2=2.48e3  M=5.016 μB ∫|m|=19.342 μB
SCF iter   2: F=-220887.648692 eV  dr2=8.90e1  M=0.000 μB ∫|m|=3.057 μB
SCF iter  10: F=-220926.621492 eV  dr2=7.81e-3  M=0.000 μB ∫|m|=0.148 μB
SCF iter  19: F=-220926.624380 eV  dr2=3.75e-9  M=0.000 μB ∫|m|=0.000 μB
SCF converged after 19 iterations
Magnetization: 0.0000 μB (327.0000 up, 327.0000 down)
Absolute magnetization: 0.0000 μB (∫|ρ↑−ρ↓|, with the PAW one-centre terms)
E sigma→0 (E₀):  -220926.624380 eV

Our DFT code, spin-polarised r²SCAN, polymorph S800, seeded moments: parallel (some lines and columns)
Crystal: 48 atoms, lattice volume = 1460.338 Å³
Starting moments: Σ|m| = 48 μB on 48 of 48 sites
SCF iter   1: F=-218858.394369 eV  dr2=2.17e3  M=18.470 μB ∫|m|=18.719 μB
SCF iter   2: F=-220890.047403 eV  dr2=8.18e1  M=0.000 μB ∫|m|=1.365 μB
SCF iter   9: F=-220925.950142 eV  dr2=1.20e-2  M=-0.000 μB ∫|m|=0.036 μB
SCF iter  17: F=-220925.953021 eV  dr2=3.42e-8  M=0.000 μB ∫|m|=0.000 μB
SCF converged after 17 iterations
Magnetization: 0.0000 μB (327.0000 up, 327.0000 down)
Absolute magnetization: 0.0000 μB (∫|ρ↑−ρ↓|, with the PAW one-centre terms)
E sigma→0 (E₀):  -220925.953021 eV

Our DFT code, spin-polarised r²SCAN, polymorph S800, seeded moments: opposed 1 (some lines and columns)
Crystal: 48 atoms, lattice volume = 1460.338 Å³
Starting moments: Σ|m| = 48 μB on 48 of 48 sites
SCF iter   1: F=-218763.233651 eV  dr2=2.26e3  M=-6.828 μB ∫|m|=20.447 μB
SCF iter   2: F=-220889.213070 eV  dr2=8.35e1  M=0.000 μB ∫|m|=3.504 μB
SCF iter  11: F=-220925.952299 eV  dr2=6.85e-4  M=-0.000 μB ∫|m|=0.037 μB
SCF iter  20: F=-220925.953021 eV  dr2=5.57e-10  M=0.000 μB ∫|m|=0.000 μB
SCF converged after 20 iterations
Magnetization: 0.0000 μB (327.0000 up, 327.0000 down)
Absolute magnetization: 0.0000 μB (∫|ρ↑−ρ↓|, with the PAW one-centre terms)
E sigma→0 (E₀):  -220925.953021 eV

Our DFT code, spin-polarised r²SCAN, polymorph S800, seeded moments: opposed 2 (some lines and columns)
Crystal: 48 atoms, lattice volume = 1460.338 Å³
Starting moments: Σ|m| = 48 μB on 48 of 48 sites
SCF iter   1: F=-218859.327799 eV  dr2=2.17e3  M=14.711 μB ∫|m|=21.154 μB
SCF iter   2: F=-220889.921295 eV  dr2=8.15e1  M=0.000 μB ∫|m|=3.396 μB
SCF iter  11: F=-220925.952340 eV  dr2=5.79e-4  M=0.000 μB ∫|m|=0.038 μB
SCF iter  20: F=-220925.953021 eV  dr2=5.29e-10  M=0.000 μB ∫|m|=0.000 μB
SCF converged after 20 iterations
Magnetization: 0.0000 μB (327.0000 up, 327.0000 down)
Absolute magnetization: 0.0000 μB (∫|ρ↑−ρ↓|, with the PAW one-centre terms)
E sigma→0 (E₀):  -220925.953021 eV

Our DFT code, spin-polarised r²SCAN, polymorph S898, seeded moments: parallel (some lines and columns)
Crystal: 48 atoms, lattice volume = 1484.150 Å³
Starting moments: Σ|m| = 48 μB on 48 of 48 sites
SCF iter   1: F=-218578.510575 eV  dr2=2.45e3  M=18.281 μB ∫|m|=18.540 μB
SCF iter   2: F=-220887.141490 eV  dr2=9.02e1  M=0.000 μB ∫|m|=1.361 μB
SCF iter   9: F=-220926.568189 eV  dr2=1.18e-2  M=0.000 μB ∫|m|=0.035 μB
SCF iter  17: F=-220926.571338 eV  dr2=4.46e-8  M=0.000 μB ∫|m|=0.000 μB
SCF converged after 17 iterations
Magnetization: 0.0000 μB (327.0000 up, 327.0000 down)
Absolute magnetization: 0.0000 μB (∫|ρ↑−ρ↓|, with the PAW one-centre terms)
E sigma→0 (E₀):  -220926.571338 eV

Our DFT code, spin-polarised r²SCAN, polymorph S898, seeded moments: opposed 1 (some lines and columns)
Crystal: 48 atoms, lattice volume = 1484.150 Å³
Starting moments: Σ|m| = 48 μB on 48 of 48 sites
SCF iter   1: F=-218470.502947 eV  dr2=2.56e3  M=4.689 μB ∫|m|=20.197 μB
SCF iter   2: F=-220886.048549 eV  dr2=9.23e1  M=0.000 μB ∫|m|=3.701 μB
SCF iter  11: F=-220926.570271 eV  dr2=7.40e-4  M=0.000 μB ∫|m|=0.041 μB
SCF iter  20: F=-220926.571338 eV  dr2=8.24e-10  M=0.000 μB ∫|m|=0.000 μB
SCF converged after 20 iterations
Magnetization: 0.0000 μB (327.0000 up, 327.0000 down)
Absolute magnetization: 0.0000 μB (∫|ρ↑−ρ↓|, with the PAW one-centre terms)
E sigma→0 (E₀):  -220926.571338 eV

Our DFT code, spin-polarised r²SCAN, polymorph S898, seeded moments: opposed 2 (some lines and columns)
Crystal: 48 atoms, lattice volume = 1484.150 Å³
Starting moments: Σ|m| = 48 μB on 48 of 48 sites
SCF iter   1: F=-218523.937556 eV  dr2=2.51e3  M=3.895 μB ∫|m|=19.755 μB
SCF iter   2: F=-220886.642878 eV  dr2=9.09e1  M=0.000 μB ∫|m|=3.101 μB
SCF iter  11: F=-220926.570322 eV  dr2=6.64e-4  M=0.000 μB ∫|m|=0.031 μB
SCF iter  20: F=-220926.571338 eV  dr2=7.96e-10  M=0.000 μB ∫|m|=0.000 μB
SCF converged after 20 iterations
Magnetization: 0.0000 μB (327.0000 up, 327.0000 down)
Absolute magnetization: 0.0000 μB (∫|ρ↑−ρ↓|, with the PAW one-centre terms)
E sigma→0 (E₀):  -220926.571338 eV

Our DFT code, spin-polarised r²SCAN, polymorph S915 (state S925), seeded moments: parallel (some lines and columns)
Crystal: 32 atoms, lattice volume = 981.111 Å³
Starting moments: Σ|m| = 32 μB on 32 of 32 sites
SCF iter   1: F=-145863.074869 eV  dr2=1.49e3  M=13.180 μB ∫|m|=13.331 μB
SCF iter   2: F=-147259.528590 eV  dr2=5.68e1  M=0.000 μB ∫|m|=0.897 μB
SCF iter   9: F=-147284.237773 eV  dr2=6.82e-3  M=0.000 μB ∫|m|=0.022 μB
SCF iter  17: F=-147284.239598 eV  dr2=1.52e-8  M=0.000 μB ∫|m|=0.000 μB
SCF converged after 17 iterations
Magnetization: 0.0000 μB (218.0000 up, 218.0000 down)
Absolute magnetization: 0.0000 μB (∫|ρ↑−ρ↓|, with the PAW one-centre terms)
E sigma→0 (E₀):  -147284.239598 eV

Our DFT code, spin-polarised r²SCAN, polymorph S915 (state S925), seeded moments: opposed 1 (some lines and columns)
Crystal: 32 atoms, lattice volume = 981.111 Å³
Starting moments: Σ|m| = 32 μB on 32 of 32 sites
SCF iter   1: F=-145763.158288 eV  dr2=1.59e3  M=-0.340 μB ∫|m|=13.963 μB
SCF iter   2: F=-147258.551490 eV  dr2=5.89e1  M=0.000 μB ∫|m|=2.344 μB
SCF iter  10: F=-147284.237745 eV  dr2=4.46e-3  M=0.000 μB ∫|m|=0.112 μB
SCF iter  19: F=-147284.239598 eV  dr2=1.45e-9  M=0.000 μB ∫|m|=0.000 μB
SCF converged after 19 iterations
Magnetization: 0.0000 μB (218.0000 up, 218.0000 down)
Absolute magnetization: 0.0000 μB (∫|ρ↑−ρ↓|, with the PAW one-centre terms)
E sigma→0 (E₀):  -147284.239598 eV

Our DFT code, spin-polarised r²SCAN, polymorph S915 (state S925), seeded moments: opposed 2 (some lines and columns)
Crystal: 32 atoms, lattice volume = 981.111 Å³
Starting moments: Σ|m| = 32 μB on 32 of 32 sites
SCF iter   1: F=-145803.733508 eV  dr2=1.55e3  M=-11.071 μB ∫|m|=14.437 μB
SCF iter   2: F=-147258.865583 eV  dr2=5.81e1  M=0.000 μB ∫|m|=2.148 μB
SCF iter  10: F=-147284.238789 eV  dr2=6.31e-4  M=0.000 μB ∫|m|=0.030 μB
SCF iter  19: F=-147284.239598 eV  dr2=8.48e-10  M=0.000 μB ∫|m|=0.000 μB
SCF converged after 19 iterations
Magnetization: 0.0000 μB (218.0000 up, 218.0000 down)
Absolute magnetization: 0.0000 μB (∫|ρ↑−ρ↓|, with the PAW one-centre terms)
E sigma→0 (E₀):  -147284.239598 eV
